# More states and competing phases in DFT: NaInAgHgO2

DFT here is VASP in r²SCAN+rVV10.

S288, as DFT relaxed it:
P1; a 3.212, b 5.716, c 20.104, α 85.5, β 85.6, γ 90.0
Na 0.247 0.247 0.000
Na 0.619 0.325 0.263
Na 0.747 0.751 0.999
Na 0.373 0.673 0.735
In 0.681 0.042 0.135
In 0.812 0.453 0.866
In 0.183 0.545 0.132
In 0.312 0.956 0.863
Ag 0.507 0.247 0.497
Ag 0.415 0.190 0.702
Ag 0.504 0.750 0.502
Ag 0.603 0.807 0.297
Hg 0.057 0.031 0.391
Hg 0.956 0.472 0.605
Hg 0.056 0.525 0.394
Hg 0.955 0.966 0.608
O 0.154 0.201 0.191
O 0.341 0.309 0.808
O 0.784 0.104 0.922
O 0.710 0.392 0.075
O 0.654 0.689 0.191
O 0.839 0.797 0.807
O 0.284 0.606 0.923
O 0.210 0.895 0.076
Na has 3 or 6 O at 2.31–2.46 Å; In has 6 O at 2.18–2.25 Å; Ag has 0 or 1 O at 2.27–2.28 Å.

The relaxation of S288 on the coarser k-mesh, printed by the script:
step   energy/eV  volume/Å³  force/(eV/Å)  pressure/GPa  cycles
   1   -446.1734    362.284        0.2536         1.686      16
   2  -446.22232    366.086        0.0258         0.098      15
   3  -446.22274    366.391        0.0207        -0.051      18
   4  -446.17257    366.391        0.0761         0.048      31
   5  -446.17588    366.806        0.0236        -0.095      14

VASP's OSZICAR for S288, on the final 10×6×2 k-mesh:
       N       E                     dE             d eps       ncg     rms          rms(c)
DAV:   1    -0.446666905498E+03   -0.44667E+03   -0.57418E+00 40592   0.276E+01    0.420E+00
DAV:   2    -0.446160303294E+03    0.50660E+00   -0.25923E+00 42712   0.235E+01    0.359E+00
DAV:   3    -0.446192605113E+03   -0.32302E-01   -0.51082E-01 43768   0.627E+00    0.346E+00
DAV:   4    -0.446195034488E+03   -0.24294E-02   -0.65921E-02 43104   0.301E+00    0.317E+00
DAV:   5    -0.446188080364E+03    0.69541E-02   -0.54816E-02 39016   0.476E+00    0.637E-01
DAV:   6    -0.446185547606E+03    0.25328E-02   -0.27248E-02 43336   0.209E+00    0.441E-01
DAV:   7    -0.446185774171E+03   -0.22656E-03   -0.69594E-03 42720   0.855E-01    0.236E-01
DAV:   8    -0.446185767203E+03    0.69677E-05   -0.11297E-03 43912   0.325E-01    0.154E-01
DAV:   9    -0.446185621810E+03    0.14539E-03   -0.23348E-04 36872   0.225E-01    0.613E-02
DAV:  10    -0.446185608724E+03    0.13086E-04   -0.15628E-04 38824   0.118E-01    0.189E-02
DAV:  11    -0.446185616624E+03   -0.79008E-05   -0.18480E-05 19168   0.724E-02    0.128E-02
DAV:  12    -0.446185613803E+03    0.28217E-05   -0.67338E-06 16200   0.588E-02
   1 F= -.44618561E+03 E0= -.44617590E+03  d E =-.194241E-01

NaHg2, as DFT relaxed it:
P6/mmm; a 5.038, b 5.038, c 3.203, α 90.0, β 90.0, γ 120.0
Na 1a 0.000 0.000 0.000
Hg 2d 0.667 0.333 0.500
Na has 14 neighbours at 3.20–3.32 Å; Hg has 11 neighbours at 2.91–3.32 Å.

The relaxation of NaHg2 on the coarser k-mesh, printed by the script:
step   energy/eV  volume/Å³  force/(eV/Å)  pressure/GPa  cycles
   1  -101.43292     73.873             0        -1.828      10
   2  -101.44429     72.403             0        -1.329      10
   3   -101.4688     68.857             0         0.539      12
   4  -101.46948     69.733             0        -0.025      19
   5   -101.4697     69.636             0         0.078      12
   6  -101.45852     69.636             0         0.691      10
   7  -101.45777     71.034             0         0.108      14
   8  -101.46383     70.424             0         0.166      13
   9  -101.46549     70.375             0         0.067      12
  10  -101.46545     70.413             0         0.109      14

VASP's OSZICAR for NaHg2, on the final 10×8×8 k-mesh:
       N       E                     dE             d eps       ncg     rms          rms(c)
DAV:   1    -0.101489973587E+03   -0.10149E+03   -0.58434E-01  6160   0.103E+01    0.212E+00
DAV:   2    -0.101469785240E+03    0.20188E-01   -0.70083E-02  7656   0.338E+00    0.148E+00
DAV:   3    -0.101468704214E+03    0.10810E-02   -0.75461E-03  7360   0.758E-01    0.535E-01
DAV:   4    -0.101468398097E+03    0.30612E-03   -0.71876E-04  6464   0.405E-01    0.120E-01
DAV:   5    -0.101468279825E+03    0.11827E-03   -0.54883E-05  7328   0.837E-02    0.225E-02
DAV:   6    -0.101468241731E+03    0.38093E-04   -0.61994E-06  5512   0.210E-02    0.128E-02
DAV:   7    -0.101468236449E+03    0.52821E-05   -0.13220E-06  5280   0.106E-02    0.229E-03
DAV:   8    -0.101468235372E+03    0.10769E-05   -0.31751E-07  3936   0.723E-03    0.182E-03
DAV:   9    -0.101468234344E+03    0.10282E-05   -0.89258E-08  3624   0.345E-03    0.637E-04
DAV:  10    -0.101468234258E+03    0.85678E-07   -0.45810E-08  3632   0.333E-03
   1 F= -.10146823E+03 E0= -.10146545E+03  d E =-.555927E-02

NaHg3, as DFT relaxed it:
P63/mmc; a 6.433, b 6.433, c 5.243, α 90.0, β 90.0, γ 120.0
Na 2c 0.667 0.333 0.750
Hg 6h 0.832 0.168 0.250
Na has 12 neighbours at 3.20–3.22 Å; Hg has 12 neighbours at 3.19–3.24 Å.

The relaxation of NaHg3 on the coarser k-mesh, printed by the script:
step   energy/eV  volume/Å³  force/(eV/Å)  pressure/GPa  cycles
   1  -300.45365    196.104        0.0697        -0.994      10
   2  -300.47774    192.207        0.0772         -0.42      10
   3  -300.50015    190.065        0.0309         -0.18      11
   4   -300.5047    187.788        0.0188         0.215      11
   5   -300.5056    188.258        0.0052         0.016       9
   6  -300.50578    187.908         0.001         0.182      11

VASP's OSZICAR for NaHg3, on the final 7×6×6 k-mesh:
       N       E                     dE             d eps       ncg     rms          rms(c)
DAV:   1    -0.300537631108E+03   -0.30054E+03   -0.23154E+00  6120   0.149E+01    0.245E+00
DAV:   2    -0.300468728910E+03    0.68902E-01   -0.30742E-01  6552   0.516E+00    0.129E+00
DAV:   3    -0.300465298544E+03    0.34304E-02   -0.30989E-02  6896   0.119E+00    0.426E-01
DAV:   4    -0.300464621742E+03    0.67680E-03   -0.15276E-03  6024   0.464E-01    0.118E-01
DAV:   5    -0.300464247818E+03    0.37392E-03   -0.30495E-04  7064   0.103E-01    0.358E-02
DAV:   6    -0.300464155673E+03    0.92145E-04   -0.27676E-05  5432   0.462E-02    0.150E-02
DAV:   7    -0.300464132043E+03    0.23631E-04   -0.36897E-06  3408   0.140E-02    0.301E-03
DAV:   8    -0.300464141145E+03   -0.91018E-05   -0.77643E-07  2896   0.968E-03    0.265E-03
DAV:   9    -0.300464139202E+03    0.19421E-05   -0.37600E-07  2896   0.551E-03
   1 F= -.30046414E+03 E0= -.30045714E+03  d E =-.139998E-01

NaHg5, as DFT relaxed it:
C2/m; a 8.888, b 5.132, c 6.263, α 90.0, β 90.1, γ 90.0
Na 2a 0.000 0.000 0.000
Hg 4i 0.666 0.000 0.752
Hg 2c 0.000 0.000 0.500
Hg 4i 0.333 0.000 0.752
Na has 14 neighbours at 3.13–3.34 Å; Hg has 2 or 11 neighbours at 2.96–3.36 Å.

The relaxation of NaHg5 on the coarser k-mesh, printed by the script:
step   energy/eV  volume/Å³  force/(eV/Å)  pressure/GPa  cycles
   1  -247.61665    154.181        0.0293        -1.431       9
   2  -247.64049    151.117        0.0349        -0.934      11
   3  -247.66125    145.409        0.0263         0.221      12
   4  -247.66499    145.447        0.0113         0.143      11
   5  -247.66609    145.841        0.0115          0.02      11
   6   -247.6664    145.686        0.0033         0.122      10
   7   -247.6389    145.686        0.0033        -0.446       9
   8  -247.64376    142.791        0.0028         0.221       9
   9  -247.64926    142.381        0.0076         0.195      11
  10  -247.64988    142.862        0.0014         0.062      13

VASP's OSZICAR for NaHg5, on the final 8×8×6 k-mesh:
       N       E                     dE             d eps       ncg     rms          rms(c)
DAV:   1    -0.247724190492E+03   -0.24772E+03   -0.18291E+00 21048   0.147E+01    0.214E+00
DAV:   2    -0.247657537085E+03    0.66653E-01   -0.24932E-01 23824   0.527E+00    0.110E+00
DAV:   3    -0.247654690632E+03    0.28465E-02   -0.27199E-02 23812   0.121E+00    0.382E-01
DAV:   4    -0.247654240775E+03    0.44986E-03   -0.12476E-03 20240   0.453E-01    0.116E-01
DAV:   5    -0.247653989775E+03    0.25100E-03   -0.24753E-04 23856   0.110E-01    0.360E-02
DAV:   6    -0.247653936752E+03    0.53024E-04   -0.23060E-05 20556   0.453E-02    0.153E-02
DAV:   7    -0.247653921456E+03    0.15295E-04   -0.26239E-06 12920   0.122E-02    0.335E-03
DAV:   8    -0.247653928465E+03   -0.70091E-05   -0.59841E-07  9716   0.785E-03    0.247E-03
DAV:   9    -0.247653927398E+03    0.10677E-05   -0.25193E-07  9260   0.520E-03
   1 F= -.24765393E+03 E0= -.24764988E+03  d E =-.809117E-02

NaInHg2, as DFT relaxed it:
Fm-3m; a 7.183, b 7.183, c 7.183, α 90.0, β 90.0, γ 90.0
Na 4a 0.000 0.000 0.000
In 4b 0.500 0.000 0.000
Hg 8c 0.250 0.750 0.750
Na has 14 neighbours at 3.11–3.59 Å; In has 14 neighbours at 3.11–3.59 Å; Hg has 8 neighbours at 3.11 Å.

The relaxation of NaInHg2 on the coarser k-mesh, printed by the script:
step   energy/eV  volume/Å³  force/(eV/Å)  pressure/GPa  cycles
   1   -123.6901     95.578             0         -1.06      10
   2  -123.69941     93.679             0        -0.338      13
   3   -123.7007     92.655             0         0.158      12

VASP's OSZICAR for NaInHg2, on the final 8×8×8 k-mesh:
       N       E                     dE             d eps       ncg     rms          rms(c)
DAV:   1    -0.123794195893E+03   -0.12379E+03   -0.10221E+00  4352   0.131E+01    0.349E+00
DAV:   2    -0.123778417045E+03    0.15779E-01   -0.10314E-01  4492   0.478E+00    0.226E+00
DAV:   3    -0.123778656265E+03   -0.23922E-03   -0.21361E-02  4552   0.169E+00    0.512E-01
DAV:   4    -0.123778241070E+03    0.41519E-03   -0.34682E-03  4492   0.950E-01    0.189E-01
DAV:   5    -0.123778165625E+03    0.75446E-04   -0.28097E-04  4648   0.225E-01    0.456E-02
DAV:   6    -0.123778137148E+03    0.28477E-04   -0.32016E-05  4152   0.708E-02    0.200E-02
DAV:   7    -0.123778140886E+03   -0.37381E-05   -0.26903E-06  2716   0.270E-02    0.425E-03
DAV:   8    -0.123778139326E+03    0.15600E-05   -0.90865E-07  1960   0.251E-02    0.320E-03
DAV:   9    -0.123778138961E+03    0.36542E-06   -0.52374E-07  1788   0.184E-02
   1 F= -.12377814E+03 E0= -.12377316E+03  d E =-.995506E-02

InAg3, as DFT relaxed it:
Pmmn (origin choice 1); a 4.764, b 5.792, c 5.221, α 90.0, β 90.0, γ 90.0
In 2a 0.500 0.500 0.336
Ag 2b 0.000 0.500 0.666
Ag 4e 0.000 0.251 0.160
In has 12 neighbours at 2.90–3.01 Å; Ag has 12 neighbours at 2.88–3.01 Å.

The relaxation of InAg3 on the coarser k-mesh, printed by the script:
step   energy/eV  volume/Å³  force/(eV/Å)  pressure/GPa  cycles
   1  -157.55734    146.471         0.032        -1.665      11
   2   -157.5747    143.766        0.0438         0.208      12
   3  -157.57792    143.916        0.0193         0.091      12
   4  -157.57794    144.089        0.0097        -0.072      15

VASP's OSZICAR for InAg3, on the final 7×7×6 k-mesh:
       N       E                     dE             d eps       ncg     rms          rms(c)
DAV:   1    -0.157549291415E+03   -0.15755E+03   -0.25336E+00 18912   0.185E+01    0.172E+00
DAV:   2    -0.157533238924E+03    0.16052E-01   -0.27959E-01 21152   0.707E+00    0.115E+00
DAV:   3    -0.157532218931E+03    0.10200E-02   -0.30856E-02 19856   0.227E+00    0.591E-01
DAV:   4    -0.157531536972E+03    0.68196E-03   -0.54886E-03 19968   0.126E+00    0.153E-01
DAV:   5    -0.157531456263E+03    0.80709E-04   -0.10163E-03 20920   0.522E-01    0.469E-02
DAV:   6    -0.157531494114E+03   -0.37851E-04   -0.21423E-04 20872   0.204E-01    0.240E-02
DAV:   7    -0.157531499249E+03   -0.51344E-05   -0.27622E-05 13056   0.749E-02    0.112E-02
DAV:   8    -0.157531502608E+03   -0.33589E-05   -0.11201E-05 11248   0.563E-02    0.168E-03
DAV:   9    -0.157531502604E+03    0.31687E-08   -0.18854E-06  7096   0.445E-02
   1 F= -.15753150E+03 E0= -.15752531E+03  d E =-.123795E-01
